# More states and competing phases in DFT: K12Mg4Zn3Sn5F36

DFT here is VASP in r²SCAN+rVV10.

KZnF3, as DFT relaxed it:
Pm-3m; a 4.032, b 4.032, c 4.032, α 90.0, β 90.0, γ 90.0
K 1a 0.000 0.000 0.000
Zn 1b 0.500 0.500 0.500
F 3c 0.000 0.500 0.500
K has 12 F at 2.85 Å; Zn has 6 F at 2.02 Å.

The relaxation of KZnF3 on the coarser k-mesh, printed by the script:
step  energy/eV  volume/Å³  force/(eV/Å)  pressure/GPa  cycles
   1  -39.42423     66.034             0        -0.708       8
   2  -39.42586     65.527             0        -0.048      12

VASP's OSZICAR for KZnF3, on the final 6×6×6 k-mesh:
       N       E                     dE             d eps       ncg     rms          rms(c)
DAV:   1    -0.394516790281E+02   -0.39452E+02   -0.63454E-01  2720   0.157E+01    0.131E+00
DAV:   2    -0.394265230730E+02    0.25156E-01   -0.10884E-01  3008   0.100E+01    0.526E-01
DAV:   3    -0.394264752244E+02    0.47849E-04   -0.34799E-03  3008   0.572E-01    0.197E-01
DAV:   4    -0.394261666797E+02    0.30854E-03   -0.12175E-04  3120   0.239E-01    0.829E-02
DAV:   5    -0.394259177452E+02    0.24893E-03   -0.46549E-05  2912   0.602E-02    0.332E-02
DAV:   6    -0.394258857866E+02    0.31959E-04   -0.16978E-06  2288   0.403E-02    0.101E-02
DAV:   7    -0.394258800665E+02    0.57200E-05   -0.79284E-07  2048   0.243E-02    0.231E-03
DAV:   8    -0.394258808728E+02   -0.80626E-06   -0.36619E-07  1712   0.983E-03
   1 F= -.39425881E+02 E0= -.39425881E+02  d E =-.277088E-17

K4Zn3F10, as DFT relaxed it:
I4/mmm; a 4.031, b 4.031, c 29.021, α 90.0, β 90.0, γ 90.0
K 4e 0.000 0.000 0.569
K 4e 0.500 0.500 0.797
Zn 4e 0.500 0.500 0.639
Zn 2a 0.000 0.000 0.000
F 8g 0.500 0.000 0.638
F 4e 0.500 0.500 0.570
F 4e 0.500 0.500 0.709
F 4c 0.000 0.500 0.000
K has 9 or 12 F at 2.58–2.86 Å; Zn has 6 F at 2.00–2.03 Å.

The relaxation of K4Zn3F10 on the coarser k-mesh, printed by the script:
step   energy/eV  volume/Å³  force/(eV/Å)  pressure/GPa  cycles
   1  -135.25663    238.721        0.0309        -0.786      12
   2  -135.26107    233.978        0.0391         0.619      16
   3  -135.26434    235.816        0.0068         0.034      18

VASP's OSZICAR for K4Zn3F10, on the final 6×6×2 k-mesh:
       N       E                     dE             d eps       ncg     rms          rms(c)
DAV:   1    -0.135342100318E+03   -0.13534E+03   -0.41980E+00  6520   0.472E+01    0.204E+00
DAV:   2    -0.135263871553E+03    0.78229E-01   -0.94758E-01  6432   0.339E+01    0.774E-01
DAV:   3    -0.135269247281E+03   -0.53757E-02   -0.93687E-02  7272   0.336E+00    0.439E-01
DAV:   4    -0.135264857923E+03    0.43894E-02   -0.10531E-02  7368   0.440E+00    0.119E-01
DAV:   5    -0.135264801193E+03    0.56731E-04   -0.74597E-03  7136   0.162E+00    0.116E-01
DAV:   6    -0.135264798189E+03    0.30038E-05   -0.91574E-04  6856   0.438E-01    0.917E-02
DAV:   7    -0.135264630415E+03    0.16777E-03   -0.11444E-04  6920   0.461E-01    0.598E-02
DAV:   8    -0.135264241086E+03    0.38933E-03   -0.60033E-04  7648   0.160E+00    0.561E-02
DAV:   9    -0.135264269737E+03   -0.28650E-04   -0.42054E-04  6848   0.184E-01    0.453E-02
DAV:  10    -0.135264268409E+03    0.13275E-05   -0.97853E-06  4224   0.143E-01
   1 F= -.13526427E+03 E0= -.13526427E+03  d E =-.259544E-15

Sn, as DFT relaxed it:
Fd-3m (origin choice 1); a 6.544, b 6.544, c 6.544, α 90.0, β 90.0, γ 90.0
Sn 8a 0.500 0.000 0.500
Sn has 4 neighbours at 2.83 Å.

The relaxation of Sn on the coarser k-mesh, printed by the script:
step  energy/eV  volume/Å³  force/(eV/Å)  pressure/GPa  cycles
   1  -48.57804     71.139             0        -0.654      14
   2  -48.58011     69.725             0         0.218      12
   3  -48.58028     70.062             0         0.001      14

VASP's OSZICAR for Sn, on the final 9×9×9 k-mesh:
       N       E                     dE             d eps       ncg     rms          rms(c)
DAV:   1    -0.485970211314E+02   -0.48597E+02   -0.60300E-01  2976   0.164E+01    0.584E-01
DAV:   2    -0.486042666966E+02   -0.72456E-02   -0.38818E-02  3168   0.290E+00    0.401E-01
DAV:   3    -0.486097991851E+02   -0.55325E-02   -0.14732E-02  2928   0.149E+00    0.181E-01
DAV:   4    -0.486102419720E+02   -0.44279E-03   -0.28128E-03  2960   0.611E-01    0.309E-02
DAV:   5    -0.486102638534E+02   -0.21881E-04   -0.28416E-04  3456   0.176E-01    0.381E-02
DAV:   6    -0.486102612181E+02    0.26353E-05   -0.11530E-06  2976   0.160E-02    0.360E-02
DAV:   7    -0.486102214446E+02    0.39773E-04   -0.11948E-05  2960   0.109E-01    0.552E-03
DAV:   8    -0.486102307682E+02   -0.93236E-05   -0.28069E-06  3120   0.652E-02    0.463E-03
DAV:   9    -0.486102284939E+02    0.22743E-05   -0.89901E-08  2064   0.985E-03    0.262E-03
DAV:  10    -0.486102291471E+02   -0.65319E-06   -0.61877E-08  1952   0.871E-03    0.159E-03
DAV:  11    -0.486102281164E+02    0.10307E-05   -0.21577E-08  1872   0.566E-03    0.164E-04
DAV:  12    -0.486102280390E+02    0.77396E-07   -0.12748E-08  1824   0.137E-03
   1 F= -.48610228E+02 E0= -.48609965E+02  d E =-.526830E-03

K3Zn2F7, as DFT relaxed it:
I4/mmm; a 4.031, b 4.031, c 20.972, α 90.0, β 90.0, γ 90.0
K 4e 0.500 0.500 0.816
K 2b 0.500 0.500 0.000
Zn 4e 0.500 0.500 0.597
F 2a 0.000 0.000 0.000
F 8g 0.000 0.500 0.905
F 4e 0.500 0.500 0.692
K has 9 or 12 F at 2.58–2.86 Å; Zn has 6 F at 2.01–2.03 Å.

The relaxation of K3Zn2F7 on the coarser k-mesh, printed by the script:
step  energy/eV  volume/Å³  force/(eV/Å)  pressure/GPa  cycles
   1  -95.82869    172.769        0.0304        -0.813      14
   2  -95.83379    169.336        0.0304         0.403      13
   3  -95.83517     170.39        0.0056        -0.005      18

VASP's OSZICAR for K3Zn2F7, on the final 6×6×2 k-mesh:
       N       E                     dE             d eps       ncg     rms          rms(c)
DAV:   1    -0.958983412075E+02   -0.95898E+02   -0.29868E+00  4904   0.554E+01    0.166E+00
DAV:   2    -0.958456485396E+02    0.52693E-01   -0.79685E-01  4776   0.344E+01    0.722E-01
DAV:   3    -0.958436172641E+02    0.20313E-02   -0.65002E-02  5304   0.352E+00    0.391E-01
DAV:   4    -0.958381204199E+02    0.54968E-02   -0.10179E-02  5572   0.210E+00    0.147E-01
DAV:   5    -0.958365028106E+02    0.16176E-02   -0.38273E-03  4968   0.118E+00    0.956E-02
DAV:   6    -0.958356237558E+02    0.87905E-03   -0.12531E-03  4768   0.466E-01    0.522E-02
DAV:   7    -0.958353429164E+02    0.28084E-03   -0.75719E-04  5208   0.512E-01    0.377E-02
DAV:   8    -0.958353859775E+02   -0.43061E-04   -0.39921E-04  4840   0.164E-01    0.227E-02
DAV:   9    -0.958353884453E+02   -0.24678E-05   -0.84180E-05  4848   0.140E-01    0.193E-02
DAV:  10    -0.958353887134E+02   -0.26807E-06   -0.10515E-05  3656   0.618E-02
   1 F= -.95835389E+02 E0= -.95835389E+02  d E =-.140760E-31

K4Mg3F10, as DFT relaxed it:
I4/mmm; a 3.947, b 3.947, c 28.831, α 90.0, β 90.0, γ 90.0
K 4e 0.000 0.000 0.568
K 4e 0.500 0.500 0.796
Mg 4e 0.500 0.500 0.638
Mg 2a 0.000 0.000 0.000
F 8g 0.500 0.000 0.637
F 4e 0.500 0.500 0.569
F 4e 0.500 0.500 0.706
F 4c 0.000 0.500 0.000
K has 9 or 12 F at 2.60–2.79 Å; Mg has 6 F at 1.97–1.99 Å.

The relaxation of K4Mg3F10 on the coarser k-mesh, printed by the script:
step   energy/eV  volume/Å³  force/(eV/Å)  pressure/GPa  cycles
   1  -133.26637    228.277         0.042        -1.168      13
   2  -133.27863    223.741        0.0374         0.206      15
   3  -133.27981    224.579        0.0029         0.017      17

VASP's OSZICAR for K4Mg3F10, on the final 6×6×2 k-mesh:
       N       E                     dE             d eps       ncg     rms          rms(c)
DAV:   1    -0.133318873379E+03   -0.13332E+03   -0.34673E+00  4696   0.208E+01    0.206E+00
DAV:   2    -0.133283976106E+03    0.34897E-01   -0.36036E-01  5256   0.604E+00    0.767E-01
DAV:   3    -0.133282842560E+03    0.11335E-02   -0.31331E-02  6088   0.166E+00    0.371E-01
DAV:   4    -0.133281054040E+03    0.17885E-02   -0.48715E-03  5432   0.680E-01    0.168E-01
DAV:   5    -0.133280053306E+03    0.10007E-02   -0.10201E-03  6088   0.557E-01    0.617E-02
DAV:   6    -0.133279945808E+03    0.10750E-03   -0.12860E-03  5552   0.310E-01    0.625E-02
DAV:   7    -0.133279679916E+03    0.26589E-03   -0.42146E-04  5224   0.262E-01    0.368E-02
DAV:   8    -0.133279635513E+03    0.44403E-04   -0.29543E-04  5376   0.157E-01    0.368E-02
DAV:   9    -0.133279631959E+03    0.35541E-05   -0.16672E-04  4888   0.853E-02    0.147E-02
DAV:  10    -0.133279628414E+03    0.35453E-05   -0.76291E-06  3360   0.318E-02
   1 F= -.13327963E+03 E0= -.13327963E+03  d E =-.105772E-14

K3Mg2F7, as DFT relaxed it:
I4/mmm; a 3.944, b 3.944, c 20.927, α 90.0, β 90.0, γ 90.0
K 4e 0.000 0.000 0.686
K 2b 0.500 0.500 0.000
Mg 4e 0.000 0.000 0.905
F 2a 0.000 0.000 0.000
F 8g 0.000 0.500 0.594
F 4e 0.000 0.000 0.810
K has 9 or 12 F at 2.60–2.79 Å; Mg has 6 F at 1.97–1.99 Å.

The relaxation of K3Mg2F7 on the coarser k-mesh, printed by the script:
step  energy/eV  volume/Å³  force/(eV/Å)  pressure/GPa  cycles
   1  -94.48522    165.444        0.0589        -1.177      10
   2  -94.49397    162.157        0.0614         0.165      14
   3  -94.49551    162.751        0.0016        -0.062      11

VASP's OSZICAR for K3Mg2F7, on the final 6×6×3 k-mesh:
       N       E                     dE             d eps       ncg     rms          rms(c)
DAV:   1    -0.944987564216E+02   -0.94499E+02   -0.19212E+00  3776   0.166E+01    0.111E+00
DAV:   2    -0.944995140186E+02   -0.75760E-03   -0.15434E-01  4592   0.491E+00    0.638E-01
DAV:   3    -0.944978994299E+02    0.16146E-02   -0.96328E-03  5024   0.107E+00    0.351E-01
DAV:   4    -0.944961658425E+02    0.17336E-02   -0.23557E-03  5008   0.662E-01    0.103E-01
DAV:   5    -0.944957208143E+02    0.44503E-03   -0.11039E-03  4568   0.338E-01    0.850E-02
DAV:   6    -0.944956063091E+02    0.11451E-03   -0.21571E-04  4456   0.143E-01    0.518E-02
DAV:   7    -0.944954462992E+02    0.16001E-03   -0.19083E-04  4816   0.222E-01    0.181E-02
DAV:   8    -0.944954380123E+02    0.82870E-05   -0.14617E-04  5216   0.102E-01    0.345E-02
DAV:   9    -0.944954385682E+02   -0.55590E-06   -0.21879E-05  3896   0.610E-02
   1 F= -.94495439E+02 E0= -.94495439E+02  d E =-.312593E-11

K2SnF6, as DFT relaxed it:
P-3m1; a 5.804, b 5.804, c 4.546, α 90.0, β 90.0, γ 120.0
K 2d 0.667 0.333 0.296
Sn 1a 0.000 0.000 0.000
F 6i 0.165 0.835 0.235
K has 12 F at 2.72–2.95 Å; Sn has 6 F at 1.97 Å.

The relaxation of K2SnF6 on the coarser k-mesh, printed by the script:
step  energy/eV  volume/Å³  force/(eV/Å)  pressure/GPa  cycles
   1  -84.72426    136.866        0.0187        -1.027      11
   2  -84.73582    134.146        0.0143        -0.374      12
   3   -84.7373    132.596        0.0014         0.055      11

VASP's OSZICAR for K2SnF6, on the final 5×5×5 k-mesh:
       N       E                     dE             d eps       ncg     rms          rms(c)
DAV:   1    -0.847441946861E+02   -0.84744E+02   -0.17058E+00  3392   0.235E+01    0.177E+00
DAV:   2    -0.847386160107E+02    0.55787E-02   -0.83360E-02  4016   0.290E+00    0.133E+00
DAV:   3    -0.847371479790E+02    0.14680E-02   -0.15536E-02  4560   0.256E+00    0.306E-01
DAV:   4    -0.847372124863E+02   -0.64507E-04   -0.15999E-03  3968   0.567E-01    0.246E-01
DAV:   5    -0.847372876008E+02   -0.75115E-04   -0.17845E-04  4320   0.162E-01    0.572E-02
DAV:   6    -0.847372576117E+02    0.29989E-04   -0.24331E-05  3808   0.130E-01    0.336E-02
DAV:   7    -0.847372611457E+02   -0.35340E-05   -0.10084E-06  2432   0.118E-02    0.579E-03
DAV:   8    -0.847372596541E+02    0.14915E-05   -0.34174E-07  2112   0.999E-03
   1 F= -.84737260E+02 E0= -.84737260E+02  d E =-.124881E-27
